# A search for the easiest sulfiding for F1-1: Ti2Sn3S7O28

Its self-consistent runs, the preliminary ones and those for corrections included. Energies and band edges depend on the cutoff and k-points, and different programs and functionals share no zero
| Program | Functional | Cutoff (eV) | Cell | Å³/atom | k-points | Energy (eV) | Pressure (GPa) | Largest force (eV/Å) |
| --- | --- | --- | --- | --- | --- | --- | --- | --- |
| VASP | r2scan+rvv10 (spin) | 500 | Sn2O4 | 12.091 | 15 | −83.33456 |  | 0.0493 |
| VASP | r2scan+rvv10 | 600 | Sn2O4 | 12.034 | 12 | −83.33603 | −0.226 | 0.0032 |
| VASP | r2scan+rvv10 | 600 | Sn2O4 | 12.034 | 42 | −83.34061 | −0.148 | 0.0051 |
| VASP | r2scan+rvv10 (spin) | 500 | Sn4S6O24 | 15.006 | 4 | −332.94546 |  | 0.1870 |
| VASP | r2scan+rvv10 | 600 | Sn4S6O24 | 13.371 | 4 | −333.37958 | 0.051 | 0.0192 |
| VASP | r2scan+rvv10 | 600 | Sn4S6O24 | 13.378 | 4 | −333.38016 | 0.010 | 0.0060 |
| VASP | r2scan+rvv10 | 600 | Sn4S6O24 | 13.378 | 14 | −333.38136 | −0.036 | 0.0055 |
| VASP | r2scan+rvv10 (spin) | 500 | Ti1S2O8 | 12.332 | 8 | −97.65786 |  | 0.0593 |
| VASP | r2scan+rvv10 | 600 | Ti1S2O8 | 12.195 | 8 | −97.72668 | −0.054 | 0.0040 |
| VASP | r2scan+rvv10 | 600 | Ti1S2O8 | 12.195 | 30 | −97.72706 | −0.125 | 0.0039 |
| VASP | r2scan+rvv10 | 600 | S1H2 | 650.000 | 1 | −14.82476 | −0.001 | 0.0001 |
| VASP | r2scan+rvv10 | 600 | S1H2 | 650.000 | 1 | −14.82476 | −0.001 | 0.0002 |
| VASP | r2scan+rvv10 | 600 | O1H2 | 650.000 | 1 | −15.06425 | −0.002 | 0.0013 |
| VASP | r2scan+rvv10 | 600 | O1H2 | 650.000 | 1 | −15.06427 | −0.002 | 0.0012 |
| VASP | r2scan+rvv10 (spin) | 500 | Sn12O24 | 12.013 | 6 | −499.65001 |  | 0.0407 |
| VASP | r2scan+rvv10 | 600 | Sn12O24 | 11.934 | 6 | −499.66321 | 0.078 | 0.0116 |
| VASP | r2scan+rvv10 | 600 | Sn12O24 | 11.934 | 18 | −499.67825 | 0.075 | 0.0100 |
| VASP | r2scan+rvv10 (spin) | 500 | Ti4S4O20 | 12.010 | 8 | −269.55879 |  | 0.1167 |
| VASP | r2scan+rvv10 | 600 | Ti4S4O20 | 11.724 | 6 | −269.73210 | 0.053 | 0.0316 |
| VASP | r2scan+rvv10 | 600 | Ti4S4O20 | 11.724 | 24 | −269.73210 | 0.073 | 0.0326 |
| VASP | r2scan+rvv10 (spin) | 500 | Sn2S2O10 | 13.141 | 12 | −143.69741 |  | 0.1630 |
| VASP | r2scan+rvv10 | 600 | Sn2S2O10 | 12.905 | 10 | −143.76323 | 0.215 | 0.0310 |
| VASP | r2scan+rvv10 | 600 | Sn2S2O10 | 12.905 | 44 | −143.76404 | 0.199 | 0.0312 |
